# Self-consistent phonons for S2: LuGa2W3

Its self-consistent runs, the preliminary ones and those for corrections included. Energies and band edges depend on the cutoff and k-points, and different programs and functionals share no zero
| Program | Functional | Cutoff (eV) | Cell | Å³/atom | k-points | Energy (eV) | Pressure (GPa) | Largest force (eV/Å) |
| --- | --- | --- | --- | --- | --- | --- | --- | --- |
| Our DFT code | r2scan+rvv10 | 500 | Lu4W12Ga8 | 17.096 | 9 | −214016.53439 | −0.156 | 0.1314 |
| Our DFT code | r2scan+rvv10 | 500 | Lu4W12Ga8 | 17.077 | 34 | −214016.52769 | −0.002 | 0.0028 |
| Our DFT code | r2scan+rvv10 | 500 | Lu4W12Ga8 | 17.077 | 68 | −214016.52070 | 0.008 | 0.0282 |
| Our DFT code | r2scan+rvv10 | 500 | Lu4W12Ga8 | 17.077 | 32 | −214016.52573 | −0.011 | 0.0526 |
| Our DFT code | r2scan+rvv10 | 500 | Lu16W48Ga32 | 17.199 | 8 | −856061.90885 | −0.174 | 2.0975 |
| Our DFT code | r2scan+rvv10 | 500 | Lu16W48Ga32 | 17.199 | 8 | −856062.20393 | 0.074 | 2.6971 |
| Our DFT code | r2scan+rvv10 | 500 | Lu16W48Ga32 | 17.199 | 8 | −856061.85959 | −0.099 | 2.2791 |
| Our DFT code | r2scan+rvv10 | 500 | Lu16W48Ga32 | 17.199 | 8 | −856061.90825 | −0.256 | 2.2643 |
| Our DFT code | r2scan+rvv10 | 500 | Lu16W48Ga32 | 17.199 | 8 | −856062.70622 | −0.377 | 1.8418 |
| Our DFT code | r2scan+rvv10 | 500 | Lu16W48Ga32 | 17.199 | 8 | −856061.81331 | −0.006 | 2.4930 |
| Our DFT code | r2scan+rvv10 | 500 | Lu16W48Ga32 | 17.199 | 8 | −856061.86380 | −0.218 | 2.6871 |
| Our DFT code | r2scan+rvv10 | 500 | Lu16W48Ga32 | 17.199 | 8 | −856061.97577 | −0.217 | 2.1068 |
| Our DFT code | r2scan+rvv10 | 500 | Lu16W48Ga32 | 17.199 | 8 | −856061.48174 | −0.401 | 2.1568 |
| Our DFT code | r2scan+rvv10 | 500 | Lu16W48Ga32 | 17.199 | 8 | −856061.62262 | −0.354 | 2.7120 |
| Our DFT code | r2scan+rvv10 | 500 | Lu16W48Ga32 | 17.199 | 8 | −856061.50162 | −0.279 | 2.8064 |
| Our DFT code | r2scan+rvv10 | 500 | Lu16W48Ga32 | 17.199 | 8 | −856062.11616 | 0.081 | 2.3321 |
| Our DFT code | r2scan+rvv10 | 500 | Lu16W48Ga32 | 17.199 | 8 | −856061.67400 | 0.158 | 3.0239 |
| Our DFT code | r2scan+rvv10 | 500 | Lu16W48Ga32 | 17.199 | 8 | −856062.43453 | −0.716 | 2.1370 |
